# The study of a defect for S9: Ra2HoIn2I13

Its self-consistent runs, the preliminary ones and those for corrections included. Energies and band edges depend on the cutoff and k-points, and different programs and functionals share no zero. A gap that is reported also takes in k-points off these meshes
| Program | Functional | Cutoff (eV) | Cell | Å³/atom | k-points | Energy (eV) | Band edges on its mesh (eV) | Pressure (GPa) | Largest force (eV/Å) |
| --- | --- | --- | --- | --- | --- | --- | --- | --- | --- |
| VASP | r2scan (4f in the core) | 600 | Ra4Ho2In4I26 | 47.094 | 6 | −1099.74433 |  | 0.473 | 0.0382 |
| VASP | r2scan (4f in the core) | 600 | Ra4Ho2In4I26 | 47.094 | 20 | −1099.74622 |  | 0.474 | 0.0387 |
| VASP | r2scan (4f in the core) | 600 | Ra4Ho2In4I26 | 47.094 | 20 | −1099.74620 |  | 0.467 | 0.0368 |
| Our DFT code | hse06 (4f in the core) | 500 | Ra4Ho2In4I26 | 47.094 | 3 | −246858.54318 | 3.5961 6.7654 |  |  |
| VASP | r2scan (4f in the core) | 600 | Ra4Ho2In4I26 | 47.094 | 10 | −1099.74629 |  | 0.476 | 0.0389 |
| VASP | r2scan (4f in the core) | 420 | Ra4Ho2In4I26 | 47.094 | 10 | −1099.61536 |  | 0.463 | 0.0350 |
| VASP | r2scan+rvv10 (4f in the core) | 420 | Ra4Ho2In4I26 | 47.094 | 10 | −1089.42319 |  | −0.045 | 0.0295 |
| VASP | hse06 (4f in the core) | 420 | Ra4Ho2In4I26 | 47.094 | 1 | −125.73937 |  |  |  |
| Our DFT code | hse06 (4f in the core) | 500 | Ra4Ho2In4I26 | 47.094 | 1 | −246858.34490 | 3.5891 6.7729 |  |  |
| Our DFT code | pbesol (4f in the core) | 500 | Ra4Ho2In4I26 | 47.094 | 6 | −292304.16907 | 3.9882 6.0846 | −0.434 | 0.1919 |
| Our DFT code | pbesol (4f in the core) | 500 | Ra4Ho2In4I26 | 47.094 | 20 | −292304.17223 | 3.9880 6.0846 | −0.435 | 0.1914 |
| Our DFT code | pbesol (4f in the core) | 500 | Ra4Ho2In4I26 | 47.094 | 20 | −292304.17223 | 3.9880 6.0846 |  |  |
| Our DFT code | pbesol (4f in the core) | 500 | Ra4Ho2In4I26 | 47.094 | 7 | −292304.17162 | 3.9676 6.0846 |  |  |
| VASP | r2scan+rvv10 (4f in the core) | 420 | Ho2 | 31.444 | 95 | −65.26140 |  | −0.541 | 0.0000 |
| VASP | r2scan+rvv10 | 420 | In1 | 26.256 | 183 | −22.21633 |  | −0.761 | 0.0000 |
| VASP | r2scan+rvv10 (spin) | 420 | O2 | 764.940 | 1 | −11.34130 |  | −0.025 | 1.5171 |
| VASP | r2scan+rvv10 | 420 | Ra1 | 72.799 | 35 | −64.06498 |  | −0.360 | 0.0000 |
| VASP | r2scan+rvv10 (spin, 4f in the core) | 500 | Ho2I6 | 47.050 | 4 | −224.04359 |  |  | 0.0555 |
| VASP | r2scan+rvv10 (4f in the core) | 600 | Ho2I6 | 41.946 | 4 | −224.14514 |  | 0.015 | 0.0027 |
| VASP | r2scan+rvv10 (4f in the core) | 600 | Ho2I6 | 41.854 | 4 | −224.18281 |  | 0.009 | 0.0029 |
| VASP | r2scan+rvv10 (4f in the core) | 600 | Ho2I6 | 41.854 | 14 | −224.18326 |  | 0.004 | 0.0034 |
| VASP | r2scan+rvv10 (spin) | 500 | In2I6 | 41.817 | 10 | −195.37711 |  |  | 0.0607 |
| VASP | r2scan+rvv10 | 600 | In2I6 | 39.793 | 6 | −195.40604 |  | 0.001 | 0.0163 |
| VASP | r2scan+rvv10 | 600 | In2I6 | 39.793 | 24 | −195.42696 |  | −0.045 | 0.0297 |
| VASP | r2scan+rvv10 (spin) | 500 | Ra4I8 | 45.977 | 6 | −475.64024 |  |  | 0.1343 |
| VASP | r2scan+rvv10 | 600 | Ra4I8 | 44.560 | 5 | −475.71746 |  | 0.016 | 0.0119 |
| VASP | r2scan+rvv10 | 600 | Ra4I8 | 44.560 | 16 | −475.74414 |  | −0.025 | 0.0195 |
| VASP | r2scan+rvv10 (spin) | 500 | Ra1I8In2 | 57.382 | 4 | −313.45057 |  |  | 0.1263 |
| VASP | r2scan+rvv10 | 600 | Ra1I8In2 | 47.388 | 4 | −313.82586 |  | 0.010 | 0.0277 |
| VASP | r2scan+rvv10 | 600 | Ra1I8In2 | 47.654 | 4 | −313.80471 |  | −0.018 | 0.0197 |
| VASP | r2scan+rvv10 | 600 | Ra1I8In2 | 47.654 | 16 | −313.83330 |  | −0.040 | 0.0415 |
| VASP | r2scan+rvv10 (spin, 4f in the core) | 500 | Ho2I2O2 | 24.105 | 9 | −143.85429 |  |  | 0.0517 |
| VASP | r2scan+rvv10 (4f in the core) | 600 | Ho2I2O2 | 23.273 | 9 | −143.87211 |  | 0.117 | 0.0106 |
| VASP | r2scan+rvv10 (4f in the core) | 600 | Ho2I2O2 | 23.273 | 26 | −143.87332 |  | 0.088 | 0.0113 |
| VASP | r2scan+rvv10 (spin) | 500 | Ra3I6 | 46.017 | 6 | −356.74978 |  |  | 0.0623 |
| VASP | r2scan+rvv10 | 600 | Ra3I6 | 44.368 | 4 | −356.79517 |  | −0.018 | 0.0072 |
| VASP | r2scan+rvv10 | 600 | Ra3I6 | 44.368 | 16 | −356.80045 |  | −0.037 | 0.0062 |
| VASP | r2scan+rvv10 (spin) | 500 | Ra2I8 | 46.430 | 7 | −334.83376 |  |  | 0.2042 |
| VASP | r2scan+rvv10 | 600 | Ra2I8 | 43.852 | 7 | −334.99578 |  | 0.035 | 0.0143 |
| VASP | r2scan+rvv10 | 600 | Ra2I8 | 43.852 | 26 | −334.99623 |  | 0.024 | 0.0145 |
